# Tests for magnetic moments: Sr6Eu3Mn2CoCl24

The nominal charges in Sr6Eu3Mn2CoCl24 are Sr +2, Eu +2, Mn +2, Co +2 and Cl -1.

Our DFT code, spin-polarised r²SCAN+U with U in eV of Co 4.14, Eu 2.6 (matched to HSE06), Mn 2.65, polymorph F1 (state F2-82), seeded moments: free atoms (some lines and columns)
Crystal: 36 atoms, lattice volume = 940.097 Å³
Starting moments: Σ|m| = 34 μB on 6 of 36 sites
SCF iter   1: F=-84883.789062 eV  dr2=1.93e3  M=8.593 μB ∫|m|=11.499 μB
SCF iter   2: F=-83862.816079 eV  dr2=2.71e3  M=11.976 μB ∫|m|=14.622 μB
SCF iter  42: F=-86690.431634 eV  dr2=1.01e1  M=32.000 μB ∫|m|=32.465 μB
SCF iter  82: F=-86700.979389 eV  dr2=1.68e-6  M=34.000 μB ∫|m|=34.329 μB
SCF converged after 82 iterations
Magnetization: 34.0000 μB (180.0000 up, 146.0000 down)
Absolute magnetization: 34.3268 μB (∫|ρ↑−ρ↓|, with the PAW one-centre terms)
E sigma→0 (E₀):  -86700.979389 eV

Our DFT code, spin-polarised r²SCAN+U with U in eV of Co 4.14, Eu 2.6 (matched to HSE06), Mn 2.65, polymorph F1 (state F2-82), seeded moments: nominal charges (some lines and columns)
Crystal: 36 atoms, lattice volume = 940.097 Å³
Starting moments: Σ|m| = 32.3 μB on 6 of 36 sites
SCF iter   1: dr2=1.98e3  M=8.064 μB ∫|m|=11.179 μB
SCF iter   2: dr2=2.73e3  M=11.894 μB ∫|m|=14.541 μB
SCF iter  29: F=-86701.264883 eV  dr2=3.80e-2  M=33.966 μB ∫|m|=34.264 μB
SCF iter  56: F=-86701.478196 eV  dr2=1.18e-6  M=34.000 μB ∫|m|=34.297 μB
SCF converged after 56 iterations
Magnetization: 34.0000 μB (180.0000 up, 146.0000 down)
Absolute magnetization: 34.2949 μB (∫|ρ↑−ρ↓|, with the PAW one-centre terms)
E sigma→0 (E₀):  -86701.478196 eV

Our DFT code, spin-polarised r²SCAN+U with U in eV of Co 4.14, Eu 2.6 (matched to HSE06), Mn 2.65, polymorph F1 (state F2-82), seeded moments: last state (some lines and columns)
Crystal: 36 atoms, lattice volume = 940.097 Å³
Starting moments: Σ|m| = 33.23 μB on 6 of 36 sites
SCF iter   1: dr2=1.90e3  M=8.920 μB ∫|m|=11.781 μB
SCF iter   2: dr2=2.68e3  M=11.821 μB ∫|m|=14.340 μB
SCF iter   9: dr2=4.00e-2  M=34.000 μB ∫|m|=34.285 μB
SCF iter  17: F=-86701.478534 eV  dr2=8.34e-7  M=34.000 μB ∫|m|=34.297 μB
SCF converged after 17 iterations
Magnetization: 34.0000 μB (180.0000 up, 146.0000 down)
Absolute magnetization: 34.2948 μB (∫|ρ↑−ρ↓|, with the PAW one-centre terms)
E sigma→0 (E₀):  -86701.478534 eV

Our DFT code, spin-polarised r²SCAN+U with U in eV of Co 3.83, Eu 2.62 (matched to HSE06), Mn 2.77, polymorph F3 (state F3-67), seeded moments: free atoms (some lines and columns)
Crystal: 36 atoms, lattice volume = 964.556 Å³
Starting moments: Σ|m| = 34 μB on 6 of 36 sites
SCF iter   1: F=-85470.364648 eV  dr2=1.32e3  M=8.000 μB ∫|m|=11.237 μB
SCF iter   2: F=-84202.264529 eV  dr2=2.41e3  M=10.000 μB ∫|m|=14.021 μB
SCF iter  17: F=-86694.155657 eV  dr2=6.47e0  M=30.000 μB ∫|m|=31.532 μB
SCF iter  32: F=-86700.360288 eV  dr2=5.65e-6  M=28.852 μB ∫|m|=32.620 μB
SCF converged after 32 iterations
Magnetization: 28.8517 μB (177.4259 up, 148.5741 down)
Absolute magnetization: 32.6711 μB (∫|ρ↑−ρ↓|, with the PAW one-centre terms)
E sigma→0 (E₀):  -86700.339132 eV

Our DFT code, spin-polarised r²SCAN+U with U in eV of Co 3.83, Eu 2.62 (matched to HSE06), Mn 2.77, polymorph F3 (state F3-67), seeded moments: nominal charges (some lines and columns)
Crystal: 36 atoms, lattice volume = 964.556 Å³
Starting moments: Σ|m| = 32.3 μB on 6 of 36 sites
SCF iter   1: dr2=1.33e3  M=8.000 μB ∫|m|=11.141 μB
SCF iter   2: dr2=2.42e3  M=10.000 μB ∫|m|=13.896 μB
SCF iter  12: F=-86700.668438 eV  dr2=1.53e0  M=34.000 μB ∫|m|=34.386 μB
SCF iter  22: F=-86701.605101 eV  dr2=9.50e-6  M=34.000 μB ∫|m|=34.363 μB
SCF converged after 22 iterations
Magnetization: 34.0000 μB (180.0000 up, 146.0000 down)
Absolute magnetization: 34.3602 μB (∫|ρ↑−ρ↓|, with the PAW one-centre terms)
E sigma→0 (E₀):  -86701.605101 eV

Our DFT code, spin-polarised r²SCAN+U with U in eV of Co 3.83, Eu 2.62 (matched to HSE06), Mn 2.77, polymorph F3 (state F3-67), seeded moments: last state (some lines and columns)
Crystal: 36 atoms, lattice volume = 964.556 Å³
Starting moments: Σ|m| = 33.25 μB on 6 of 36 sites
SCF iter   1: dr2=1.32e3  M=8.000 μB ∫|m|=11.336 μB
SCF iter   2: dr2=2.41e3  M=10.000 μB ∫|m|=13.989 μB
SCF iter  13: F=-86701.128032 eV  dr2=9.63e-1  M=34.000 μB ∫|m|=34.379 μB
SCF iter  24: F=-86701.605104 eV  dr2=4.34e-7  M=34.000 μB ∫|m|=34.363 μB
SCF converged after 24 iterations
Magnetization: 34.0000 μB (180.0000 up, 146.0000 down)
Absolute magnetization: 34.3602 μB (∫|ρ↑−ρ↓|, with the PAW one-centre terms)
E sigma→0 (E₀):  -86701.605104 eV

Our DFT code, spin-polarised r²SCAN+U with U in eV of Co 4.08, Eu 2.61 (matched to HSE06), Mn 2.81, polymorph S970, seeded moments: free atoms (some lines and columns)
Crystal: 36 atoms, lattice volume = 876.883 Å³
Starting moments: Σ|m| = 34 μB on 6 of 36 sites
SCF iter   1: F=-85266.201164 eV  dr2=1.55e3  M=8.000 μB ∫|m|=11.496 μB
SCF iter   2: F=-84085.222252 eV  dr2=2.50e3  M=10.000 μB ∫|m|=14.851 μB
SCF iter  13: F=-86700.863282 eV  dr2=1.48e-3  M=34.000 μB ∫|m|=34.375 μB
SCF iter  25: F=-86700.861514 eV  dr2=3.86e-6  M=34.000 μB ∫|m|=34.377 μB
SCF converged after 25 iterations
Magnetization: 34.0000 μB (180.0000 up, 146.0000 down)
Absolute magnetization: 34.3767 μB (∫|ρ↑−ρ↓|, with the PAW one-centre terms)
E sigma→0 (E₀):  -86700.861514 eV

Our DFT code, spin-polarised r²SCAN+U with U in eV of Co 4.08, Eu 2.61 (matched to HSE06), Mn 2.81, polymorph S970, seeded moments: nominal charges (some lines and columns)
Crystal: 36 atoms, lattice volume = 876.883 Å³
Starting moments: Σ|m| = 32.3 μB on 6 of 36 sites
SCF iter   1: dr2=1.55e3  M=8.000 μB ∫|m|=11.354 μB
SCF iter   2: dr2=2.51e3  M=10.000 μB ∫|m|=14.746 μB
SCF iter  13: F=-86700.824133 eV  dr2=1.36e-2  M=34.000 μB ∫|m|=34.381 μB
SCF iter  24: F=-86700.826688 eV  dr2=3.14e-6  M=34.000 μB ∫|m|=34.381 μB
SCF converged after 24 iterations
Magnetization: 34.0000 μB (180.0000 up, 146.0000 down)
Absolute magnetization: 34.3809 μB (∫|ρ↑−ρ↓|, with the PAW one-centre terms)
E sigma→0 (E₀):  -86700.826688 eV

Our DFT code, spin-polarised r²SCAN+U with U in eV of Co 4.08, Eu 2.61 (matched to HSE06), Mn 2.81, polymorph S970, seeded moments: last state (some lines and columns)
Crystal: 36 atoms, lattice volume = 876.883 Å³
Starting moments: Σ|m| = 33.19 μB on 6 of 36 sites
SCF iter   1: dr2=1.53e3  M=8.000 μB ∫|m|=11.648 μB
SCF iter   2: dr2=2.50e3  M=10.000 μB ∫|m|=14.850 μB
SCF iter  13: F=-86700.847174 eV  dr2=3.85e-2  M=34.000 μB ∫|m|=34.383 μB
SCF iter  25: F=-86700.861602 eV  dr2=1.79e-6  M=34.000 μB ∫|m|=34.377 μB
SCF converged after 25 iterations
Magnetization: 34.0000 μB (180.0000 up, 146.0000 down)
Absolute magnetization: 34.3766 μB (∫|ρ↑−ρ↓|, with the PAW one-centre terms)
E sigma→0 (E₀):  -86700.861602 eV

Our DFT code, spin-polarised r²SCAN+U with U in eV of Co 3.51, Eu 2.61 (matched to HSE06), Mn 2.54, polymorph S981 (state S961), seeded moments: free atoms (some lines and columns)
Crystal: 36 atoms, lattice volume = 891.798 Å³
Starting moments: Σ|m| = 34 μB on 6 of 36 sites
SCF iter   1: F=-85197.043818 eV  dr2=1.62e3  M=8.011 μB ∫|m|=11.696 μB
SCF iter   2: F=-84110.354963 eV  dr2=2.45e3  M=10.000 μB ∫|m|=13.161 μB
SCF iter  32: F=-86692.229882 eV  dr2=9.71e0  M=32.000 μB ∫|m|=32.423 μB
SCF iter  62: F=-86701.131635 eV  dr2=2.68e-6  M=34.000 μB ∫|m|=34.350 μB
SCF converged after 62 iterations
Magnetization: 33.9998 μB (179.9999 up, 146.0001 down)
Absolute magnetization: 34.3488 μB (∫|ρ↑−ρ↓|, with the PAW one-centre terms)
E sigma→0 (E₀):  -86701.131619 eV

Our DFT code, spin-polarised r²SCAN+U with U in eV of Co 3.51, Eu 2.61 (matched to HSE06), Mn 2.54, polymorph S981 (state S961), seeded moments: nominal charges (some lines and columns)
Crystal: 36 atoms, lattice volume = 891.798 Å³
Starting moments: Σ|m| = 32.3 μB on 6 of 36 sites
SCF iter   1: dr2=1.62e3  M=8.000 μB ∫|m|=11.557 μB
SCF iter   2: dr2=2.53e3  M=6.000 μB ∫|m|=9.678 μB
SCF iter  13: F=-86571.223547 eV  dr2=1.43e2  M=28.041 μB ∫|m|=28.634 μB
SCF iter  24: F=-86701.143620 eV  dr2=3.41e-6  M=28.000 μB ∫|m|=34.262 μB
SCF converged after 24 iterations
Magnetization: 28.0000 μB (177.0000 up, 149.0000 down)
Absolute magnetization: 34.2608 μB (∫|ρ↑−ρ↓|, with the PAW one-centre terms)
E sigma→0 (E₀):  -86701.143617 eV

Our DFT code, spin-polarised r²SCAN+U with U in eV of Co 3.51, Eu 2.61 (matched to HSE06), Mn 2.54, polymorph S981 (state S961), seeded moments: last state (some lines and columns)
Crystal: 36 atoms, lattice volume = 891.798 Å³
Starting moments: Σ|m| = 33.16 μB on 6 of 36 sites
SCF iter   1: dr2=1.56e3  M=8.662 μB ∫|m|=12.004 μB
SCF iter   2: dr2=2.49e3  M=6.000 μB ∫|m|=9.732 μB
SCF iter  32: F=-86690.558035 eV  dr2=1.33e1  M=32.251 μB ∫|m|=32.682 μB
SCF iter  62: F=-86701.135440 eV  dr2=7.36e-6  M=34.000 μB ∫|m|=34.350 μB
SCF converged after 62 iterations
Magnetization: 34.0000 μB (180.0000 up, 146.0000 down)
Absolute magnetization: 34.3487 μB (∫|ρ↑−ρ↓|, with the PAW one-centre terms)
E sigma→0 (E₀):  -86701.135440 eV
